# Searches of neighbouring compositions: Si3Ge3C10Se2S2N20F20

DFT here is VASP in r²SCAN+rVV10. “The potential” is a learned interatomic potential.

Ge2C3Se2SF6, as DFT relaxed it:
P1; a 4.897, b 9.645, c 9.876, α 100.3, β 95.4, γ 100.4
Ge 0.986 0.767 0.711
Ge 0.584 0.341 0.590
Ge 0.474 0.286 0.957
Ge 0.076 0.389 0.230
C 0.742 0.932 0.419
C 0.186 0.078 0.480
C 0.024 0.940 0.405
C 0.982 0.157 0.527
C 0.706 0.071 0.490
C 0.471 0.130 0.512
Se 0.492 0.800 0.005
Se 0.306 0.971 0.136
Se 0.501 0.752 0.380
Se 0.092 0.640 0.879
S 0.125 0.818 0.280
S 0.060 0.331 0.611
F 0.846 0.369 0.051
F 0.198 0.931 0.717
F 0.561 0.121 0.973
F 0.442 0.467 0.972
F 0.359 0.300 0.139
F 0.610 0.285 0.789
F 0.551 0.401 0.431
F 0.983 0.675 0.543
F 0.921 0.217 0.253
F 0.622 0.515 0.691
F 0.134 0.210 0.879
F 0.657 0.809 0.702
Ge has 2 to 6 F at 1.71–1.97 Å; C–Se contacts of 1.87 Å; C–C contacts of 1.38–1.45 Å; C–S contacts of 1.69–1.72 Å; Se–S contacts of 2.25–2.34 Å; Se–Se contacts of 2.28–2.35 Å; Se–C contacts of 1.87 Å.

The relaxation of Ge2C3Se2SF6 on the coarser k-mesh, printed by the script:
step   energy/eV  volume/Å³  force/(eV/Å)  pressure/GPa  cycles
   1  -253.17944     453.31        0.6536         1.349      10
   2  -253.17166    444.297        0.6708         1.798      12
   3  -253.26343    450.192        0.1991         0.138      13
   4  -253.27103    452.015        0.1564        -0.158      12
   5  -253.28124    451.559        0.0497          0.01      12
   6  -253.28076    451.106        0.0949         0.078      11
   7  -253.28381    452.106        0.0364        -0.044      12
   8  -253.27289    452.106        0.1402         0.161      17
   9  -253.25647    461.197        0.1356        -0.371      13
  10  -253.27337    451.957        0.0482         -0.09      13
  11  -253.27036    448.734        0.1945         0.031      12
  12  -253.27341    448.232        0.0792         0.094      12
  13   -253.2708    446.513        0.0498         0.184      12
  14  -253.27344    447.448        0.0351         0.167      12

VASP's OSZICAR for Ge2C3Se2SF6, on the final 5×3×3 k-mesh:
       N       E                     dE             d eps       ncg     rms          rms(c)
DAV:   1    -0.253278527195E+03   -0.25328E+03   -0.50821E+00  8868   0.200E+01    0.241E+00
DAV:   2    -0.253271972189E+03    0.65550E-02   -0.74289E-01 10284   0.112E+01    0.304E+00
DAV:   3    -0.253279561055E+03   -0.75889E-02   -0.82102E-02  9380   0.195E+00    0.286E+00
DAV:   4    -0.253281211479E+03   -0.16504E-02   -0.24099E-02  9252   0.327E+00    0.182E+00
DAV:   5    -0.253277522691E+03    0.36888E-02   -0.20551E-02  9316   0.161E+00    0.890E-01
DAV:   6    -0.253273624582E+03    0.38981E-02   -0.10724E-02  9428   0.185E+00    0.522E-01
DAV:   7    -0.253273896009E+03   -0.27143E-03   -0.41549E-03  9556   0.344E-01    0.441E-01
DAV:   8    -0.253274082829E+03   -0.18682E-03   -0.30671E-04  9948   0.153E-01    0.455E-01
DAV:   9    -0.253274064304E+03    0.18526E-04   -0.26769E-05  5556   0.586E-02    0.453E-01
DAV:  10    -0.253274111900E+03   -0.47597E-04   -0.44728E-04  9108   0.450E-01    0.573E-01
DAV:  11    -0.253274250010E+03   -0.13811E-03   -0.84097E-04  9148   0.630E-01    0.707E-01
DAV:  12    -0.253273946506E+03    0.30350E-03   -0.30068E-04  9364   0.270E-01    0.495E-01
DAV:  13    -0.253273833724E+03    0.11278E-03   -0.16052E-04  8980   0.955E-02    0.447E-01
DAV:  14    -0.253273732448E+03    0.10128E-03   -0.41512E-05  6876   0.831E-02    0.396E-01
DAV:  15    -0.253273516012E+03    0.21644E-03   -0.28840E-04  8748   0.244E-01    0.305E-01
DAV:  16    -0.253273432155E+03    0.83856E-04   -0.39185E-04  9804   0.220E-01    0.154E-01
DAV:  17    -0.253273438260E+03   -0.61050E-05   -0.54812E-05  5412   0.429E-02
   1 F= -.25327344E+03 E0= -.25327344E+03  d E =-.505092E-20

C, as DFT relaxed it:
R-3m; a 2.455, b 2.455, c 9.983, α 90.0, β 90.0, γ 120.0
C 6c 0.333 0.667 0.833
C has 3 neighbours at 1.42 Å.

The relaxation of C on the coarser k-mesh, printed by the script:
step  energy/eV  volume/Å³  force/(eV/Å)  pressure/GPa  cycles
   1  -19.74072     18.795        0.0111        -0.225       6
   2   -19.7448     18.413        0.0983        -0.179       8
   3  -19.75034     17.425        0.1488         0.029       8
   4  -19.75082     17.332        0.0632        -0.023       6
   5  -19.75098     17.366        0.0048         -0.03       7

VASP's OSZICAR for C, on the final 17×16×10 k-mesh:
       N       E                     dE             d eps       ncg     rms          rms(c)
DAV:   1    -0.197526315477E+02   -0.19753E+02   -0.26505E-01 47522   0.656E+00    0.392E-01
DAV:   2    -0.197511483456E+02    0.14832E-02   -0.40661E-03 69217   0.468E-01    0.231E-01
DAV:   3    -0.197507218710E+02    0.42647E-03   -0.12704E-03 58042   0.246E-01    0.281E-02
DAV:   4    -0.197507253762E+02   -0.35052E-05   -0.35752E-05 62690   0.428E-02    0.120E-02
DAV:   5    -0.197507258853E+02   -0.50906E-06   -0.63658E-07 57149   0.654E-03
   1 F= -.19750726E+02 E0= -.19750697E+02  d E =-.580288E-04

N, as DFT relaxed it:
P42/mnm; a 3.963, b 3.963, c 5.140, α 90.0, β 90.0, γ 90.0
N 4f 0.902 0.902 0.000
N–N contacts of 1.10 Å.

The relaxation of N on the coarser k-mesh, printed by the script:
step  energy/eV  volume/Å³  force/(eV/Å)  pressure/GPa  cycles
   1  -36.09055     89.163        0.7985          0.74       8
   2   -36.0929     87.388        0.8177         0.817       9
   3  -36.09998     82.655        0.3877         0.419       8
   4  -36.10111     82.069        0.0048        -0.115       8
   5  -36.10132     81.142        0.0217        -0.126       8
   6  -36.10168     80.093        0.0029        -0.033       7
   7  -36.10164     80.718        0.0047        -0.097       9

VASP's OSZICAR for N, on the final 8×8×7 k-mesh:
       N       E                     dE             d eps       ncg     rms          rms(c)
DAV:   1    -0.361053631911E+02   -0.36105E+02   -0.62533E-01  2880   0.129E+01    0.654E-01
DAV:   2    -0.361016075789E+02    0.37556E-02   -0.13183E-02  3856   0.107E+00    0.344E-01
DAV:   3    -0.361016013554E+02    0.62235E-05   -0.34395E-03  4232   0.624E-01    0.723E-02
DAV:   4    -0.361016443095E+02   -0.42954E-04   -0.12937E-04  4576   0.113E-01    0.242E-02
DAV:   5    -0.361016557735E+02   -0.11464E-04   -0.96922E-06  3792   0.270E-02    0.373E-03
DAV:   6    -0.361016569957E+02   -0.12222E-05   -0.75123E-07  3240   0.107E-02    0.120E-03
DAV:   7    -0.361016577175E+02   -0.72180E-06   -0.36364E-07  3216   0.700E-03
   1 F= -.36101658E+02 E0= -.36101658E+02  d E =-.258981E-11

The lowest states of the two searches for SiGe3C10Se2S2N2F12, in the potential:
group  atoms  Å³/atom  meV/atom
P1        32    15.53       0.0
P1        32    15.48      11.8
P1        32    18.59      13.2
P1        32    16.16      13.7
P1        32    15.46      19.1
P1        32    15.05      22.1
P1        64    17.71      47.0
P1        64    16.75      48.7
P1        64    16.71      48.8
P1        64    17.37      48.9
P1        64    17.08      49.2
P1        64    17.82      49.5

The lowest of them:
P1; a 6.844, b 7.040, c 10.796, α 73.9, β 84.9, γ 85.4
Si 0.204 0.416 0.000
Ge 0.470 0.607 0.280
Ge 0.025 0.210 0.583
Ge 0.780 0.869 0.994
C 0.416 0.214 0.481
C 0.159 0.439 0.462
C 0.310 0.122 0.595
C 0.891 0.922 0.396
C 0.617 0.916 0.541
C 0.896 0.619 0.549
C 0.054 0.619 0.450
C 0.788 0.813 0.509
C 0.063 0.806 0.364
C 0.589 0.103 0.451
Se 0.417 0.871 0.672
Se 0.706 0.427 0.784
S 0.775 0.147 0.328
S 0.254 0.873 0.250
N 0.336 0.404 0.410
N 0.890 0.460 0.646
F 0.560 0.935 0.931
F 0.119 0.332 0.142
F 0.851 0.624 0.042
F 0.062 0.387 0.902
F 0.618 0.808 0.162
F 0.678 0.557 0.365
F 0.399 0.295 0.980
F 0.497 0.440 0.696
F 0.246 0.638 0.969
F 0.488 0.478 0.166
F 0.887 0.022 0.061
F 0.923 0.921 0.850
Si has 4 F at 1.55–1.56 Å; Ge has 1 to 5 N/F at 1.69–2.17 Å; Se has 0 or 2 N/F at 1.76–1.84 Å; C has 0 or 1 N at 1.31–1.44 Å; C–C contacts of 1.38–1.47 Å; C–Se contacts of 1.85–1.86 Å; C–S contacts of 1.71–1.73 Å; Se–C contacts of 1.85–1.86 Å.

The lowest states of the two searches for SiGeC7SN2F6, in the potential:
group  atoms  Å³/atom  meV/atom
P1        36    14.68       0.0
P1        36    14.53       3.2
P1        36    14.76       4.3
P1        36    14.59       5.4
P1        36    14.82       5.6
P1        36    14.68      17.3
P1        36    14.65      33.9
P1        36    14.60      35.4
P1        36    14.56      35.5
P1        36    13.97      63.3
P1        36    13.41      76.9
P1        36    15.92      85.5

The lowest of them:
P1; a 6.446, b 7.009, c 12.833, α 97.7, β 103.9, γ 106.0
Si 0.996 0.810 0.597
Si 0.274 0.335 0.520
Ge 0.869 0.332 0.801
Ge 0.725 0.712 0.899
C 0.870 0.641 0.235
C 0.990 0.021 0.214
C 0.951 0.482 0.261
C 0.309 0.685 0.324
C 0.031 0.835 0.241
C 0.396 0.540 0.846
C 0.782 0.286 0.228
C 0.379 0.142 0.197
C 0.430 0.981 0.240
C 0.796 0.083 0.227
C 0.568 0.303 0.194
C 0.969 0.128 0.884
C 0.158 0.148 0.181
C 0.258 0.837 0.268
S 0.576 0.548 0.180
S 0.905 0.525 0.972
N 0.168 0.513 0.321
N 0.205 0.455 0.822
N 0.627 0.944 0.242
N 0.972 0.982 0.917
F 0.639 0.865 0.986
F 0.094 0.852 0.500
F 0.419 0.276 0.449
F 0.856 0.955 0.614
F 0.847 0.584 0.570
F 0.115 0.294 0.131
F 0.710 0.701 0.761
F 0.325 0.249 0.627
F 0.190 0.851 0.705
F 0.017 0.236 0.462
F 0.333 0.568 0.558
F 0.516 0.728 0.390
Si has 4 F at 1.55–1.57 Å; Ge has 1 or 3 N/F at 1.73–2.05 Å; C has 0 to 2 N/F at 1.15–1.36 Å; C–C contacts of 1.39–1.48 Å; C–S contacts of 1.73–1.75 Å.

The lowest states of the two searches for Ge2C3Se2SF6, in the potential:
group  atoms  Å³/atom  meV/atom
P1        28    16.19       0.0
P1        28    16.25       0.5
P1        56    16.88       1.1
P1        28    16.31       1.9
P1        28    16.11       4.6
P1        28    16.14       5.1
P1        56    19.94       8.9
P1        56    19.08      12.9
P1        56    19.07      13.9
P1        56    18.56      15.4
P1        56    18.55      16.2
P1        56    18.82      16.5

The lowest of them:
P1; a 4.914, b 9.685, c 9.918, α 99.8, β 95.2, γ 100.8
Ge 0.989 0.769 0.717
Ge 0.614 0.344 0.582
Ge 0.468 0.280 0.949
Ge 0.074 0.389 0.220
C 0.746 0.936 0.421
C 0.190 0.082 0.482
C 0.027 0.944 0.408
C 0.985 0.161 0.526
C 0.710 0.075 0.490
C 0.475 0.136 0.512
Se 0.478 0.796 0.010
Se 0.305 0.970 0.141
Se 0.501 0.758 0.384
Se 0.075 0.642 0.886
S 0.130 0.822 0.286
S 0.065 0.334 0.611
F 0.834 0.361 0.047
F 0.202 0.929 0.722
F 0.545 0.118 0.974
F 0.439 0.458 0.963
F 0.343 0.295 0.129
F 0.608 0.278 0.788
F 0.564 0.406 0.428
F 0.991 0.678 0.553
F 0.921 0.222 0.255
F 0.619 0.506 0.688
F 0.131 0.206 0.874
F 0.662 0.807 0.706
Ge has 2 to 6 F at 1.69–1.94 Å; C–Se contacts of 1.87 Å; C–C contacts of 1.39–1.46 Å; C–S contacts of 1.70–1.73 Å; Se–S contacts of 2.23–2.30 Å; Se–Se contacts of 2.29–2.34 Å; Se–C contacts of 1.87 Å.
